# Inelastic neutron scattering: Ga2Sb5F21, polymorph S10

The nominal charges in Ga2Sb5F21 are Ga +3, Sb +3 and F -1.

Inelastic neutron scattering of polymorph S10: peaks of a powder's coherent one-phonon spectrum at 20 K, from the learned potential's phonons, averaged over Q from 2 to 10 1/Å
A peak is a bin, 1.08 meV wide, that stands over three combined standard errors above the dip between it and any higher one. The search starts after the first bin that lies wholly above 0.1 THz, and at most the ten highest are listed.
| Energy (meV) | THz | S (fm² per meV and atom) | Standard error of S over ten batches of directions |
| --- | --- | --- | --- |
| 8.1 | 1.96 | 0.2140 | ±0.0023 |
| 11.4 | 2.74 | 0.1588 | ±0.0025 |
| 13.5 | 3.27 | 0.1444 | ±0.0024 |
| 16.8 | 4.05 | 0.0957 | ±0.0018 |
| 23.2 | 5.62 | 0.0866 | ±0.0014 |
| 25.4 | 6.14 | 0.0780 | ±0.0013 |
| 28.7 | 6.93 | 0.0718 | ±0.0016 |
| 38.4 | 9.28 | 0.0594 | ±0.0009 |
| 50.3 | 12.16 | 0.0216 | ±0.0007 |
| 64.3 | 15.55 | 0.0195 | ±0.0005 |

Limits and warnings
The bars cover the sampling alone. Incoherent scattering, absorption, scattering by several phonons and the modes' widths are left out, as is which Q and E an instrument can reach.
With the force constants interpolated between the supercell's own wave vectors, S10 has imaginary modes down to 0.62i THz, which are left out of any sum that meets them. At q = (0, −2/11, 1/11) in the conventional cell's reciprocal axes, interpolation gives 0.62i THz, and a supercell that holds that wave vector gives 0.22 THz. So that mode is an artefact of the interpolation. False softness tends to overstate the atoms' thermal motion, and makes other values that hang on the lowest modes less sure.
In S10 46% of the rms force at 600 K isn't harmonic, so its values at that temperature and above are rough.
No separate long-range electric term is added to the phonons, so the splitting of longitudinal from transverse optical modes is missing at Γ and rough near it.

Wall time and hardware
The phonons, the pair distributions and the neutron spectra together, in the learned potential, for S10 (28 atoms in the cell): 39 s on one H100 and 20 CPU cores, both shared with up to five other calculations.
